# A search for the first reaction for S3: Sr5Ge2Cl2

Its self-consistent runs, the preliminary ones and those for corrections included. Energies and band edges depend on the cutoff and k-points, and different programs and functionals share no zero
| Program | Functional | Cutoff (eV) | Cell | Å³/atom | k-points | Energy (eV) | Pressure (GPa) | Largest force (eV/Å) |
| --- | --- | --- | --- | --- | --- | --- | --- | --- |
| VASP | r2scan+rvv10 (spin) | 500 | Sr1Cl2 | 28.430 | 8 | −39.74294 |  | 0.0000 |
| VASP | r2scan+rvv10 | 600 | Sr1Cl2 | 27.998 | 8 | −39.74831 | −0.010 | 0.0000 |
| VASP | r2scan+rvv10 | 600 | Sr1Cl2 | 27.998 | 16 | −39.74834 | 0.054 | 0.0000 |
| VASP | r2scan+rvv10 (spin) | 500 | Sr8Ge4 | 33.486 | 6 | −218.10864 |  | 0.0395 |
| VASP | r2scan+rvv10 | 600 | Sr8Ge4 | 33.112 | 6 | −218.11987 | −0.012 | 0.0045 |
| VASP | r2scan+rvv10 | 600 | Sr8Ge4 | 33.112 | 18 | −218.18516 | 0.043 | 0.0108 |
| VASP | r2scan+rvv10 (spin) | 500 | Sr4Cl8 | 25.865 | 9 | −159.07157 |  | 0.0276 |
| VASP | r2scan+rvv10 | 600 | Sr4Cl8 | 25.288 | 6 | −159.10204 | 0.018 | 0.0057 |
| VASP | r2scan+rvv10 | 600 | Sr4Cl8 | 25.288 | 20 | −159.10289 | 0.094 | 0.0059 |
| VASP | r2scan+rvv10 (spin) | 500 | Sr2Ge2 | 28.813 | 16 | −68.96203 |  | 0.1327 |
| VASP | r2scan+rvv10 | 600 | Sr2Ge2 | 28.523 | 18 | −68.97629 | 0.003 | 0.0074 |
| VASP | r2scan+rvv10 | 600 | Sr2Ge2 | 28.523 | 180 | −68.96273 | −0.113 | 0.0827 |
| VASP | r2scan+rvv10 (spin) | 500 | Sr2N1Cl1 | 23.183 | 10 | −60.79040 |  | 0.0411 |
| VASP | r2scan+rvv10 | 600 | Sr2N1Cl1 | 22.723 | 8 | −60.79284 | −0.025 | 0.0186 |
| VASP | r2scan+rvv10 | 600 | Sr2N1Cl1 | 22.723 | 35 | −60.79974 | −0.014 | 0.0321 |
| VASP | r2scan+rvv10 (spin) | 500 | Sr10Cl20 | 27.607 | 5 | −397.52460 |  | 0.0449 |
| VASP | r2scan+rvv10 | 600 | Sr10Cl20 | 26.909 | 3 | −397.60434 | 0.050 | 0.0081 |
| VASP | r2scan+rvv10 | 600 | Sr10Cl20 | 26.909 | 8 | −397.60820 | 0.094 | 0.0077 |
| VASP | r2scan+rvv10 (spin) | 500 | Sr10Ge6 | 32.916 | 5 | −287.04862 |  | 0.0513 |
| VASP | r2scan+rvv10 | 600 | Sr10Ge6 | 32.321 | 5 | −287.08056 | −0.005 | 0.0094 |
| VASP | r2scan+rvv10 | 600 | Sr10Ge6 | 32.321 | 18 | −287.02475 | 0.039 | 0.0393 |
